# Phonons of Ho2ReH7 in DFT: Ho2Re3H18

Calculated with VASP (r²SCAN+rVV10) and phonopy.

## The displacements

| Run | Atom | Displacement (Å) | Energy above the undisplaced cell (meV) | Restoring force over displacement (eV/Å²) | Electronic steps |
| --- | --- | --- | --- | --- | --- |
| 1 | H 1 | 0.0167 0.0111 −0.0000 | 0.61 | 3.145 | 11 |
| 2 | H 1 | −0.0167 0.0111 0.0000 | 0.61 | 3.182 | 11 |
| 3 | H 1 | −0.0033 0.0000 0.0197 | 1.34 | 6.773 | 11 |
| 4 | H 3 | 0.0167 0.0111 −0.0000 | 1.85 | 9.181 | 11 |
| 5 | H 3 | −0.0033 0.0000 0.0197 | 0.29 | 1.573 | 10 |
| 6 | H 5 | 0.0167 0.0111 −0.0000 | 1.74 | 8.731 | 11 |
| 7 | H 5 | −0.0033 0.0000 0.0197 | 0.25 | 1.336 | 10 |
| 8 | H 7 | 0.0167 0.0111 −0.0000 | 0.68 | 3.369 | 9 |
| 9 | H 7 | −0.0167 0.0111 0.0000 | 0.71 | 3.356 | 10 |
| 10 | H 7 | −0.0033 0.0000 0.0197 | 1.26 | 6.615 | 9 |
| 11 | H 13 | 0.0167 0.0111 −0.0000 | 0.66 | 3.294 | 9 |
| 12 | H 13 | −0.0167 0.0111 0.0000 | 0.66 | 3.222 | 10 |
| 13 | H 13 | −0.0033 0.0000 0.0197 | 1.28 | 6.395 | 11 |
| 14 | H 25 | 0.0167 0.0111 −0.0000 | 0.88 | 4.695 | 11 |
| 15 | H 25 | −0.0167 0.0111 0.0000 | 1.04 | 4.919 | 10 |
| 16 | H 25 | −0.0033 0.0000 0.0197 | 0.63 | 3.463 | 10 |
| 17 | H 29 | 0.0167 0.0111 −0.0000 | 0.98 | 4.777 | 9 |
| 18 | H 29 | −0.0167 0.0111 0.0000 | 0.92 | 4.647 | 10 |
| 19 | H 29 | −0.0033 0.0000 0.0197 | 1.44 | 7.311 | 10 |
| 20 | H 35 | 0.0167 0.0111 −0.0000 | 1.69 | 8.506 | 11 |
| 21 | H 35 | −0.0033 0.0000 0.0197 | 0.56 | 3.114 | 11 |
| 22 | H 41 | 0.0167 0.0111 −0.0000 | 1.71 | 8.633 | 10 |
| 23 | H 41 | −0.0033 0.0000 0.0197 | 0.57 | 2.656 | 10 |
| 24 | Ho 57 | 0.0167 0.0111 −0.0000 | 2.07 | 9.693 | 10 |
| 25 | Ho 57 | −0.0033 0.0000 0.0197 | 2.15 | 10.904 | 11 |
| 26 | Ho 61 | 0.0167 0.0111 −0.0000 | 2.06 | 9.514 | 11 |
| 27 | Ho 61 | −0.0033 0.0000 0.0197 | 1.94 | 9.868 | 9 |
| 28 | Ho 65 | 0.0167 0.0111 −0.0000 | 2.06 | 10.047 | 11 |
| 29 | Ho 65 | −0.0033 0.0000 0.0197 | 1.33 | 6.975 | 10 |
| 30 | Ho 69 | 0.0167 0.0111 −0.0000 | 2.23 | 10.746 | 10 |
| 31 | Ho 69 | −0.0033 0.0000 0.0197 | 1.11 | 6.579 | 11 |
| 32 | Re 73 | 0.0167 0.0111 −0.0000 | 6.56 | 32.423 | 11 |
| 33 | Re 73 | −0.0033 0.0000 0.0197 | 6.12 | 31.405 | 11 |
| 34 | Re 77 | 0.0167 0.0111 −0.0000 | 6.36 | 32.325 | 9 |
| 35 | Re 77 | −0.0033 0.0000 0.0197 | 6.89 | 34.524 | 10 |
| 36 | H 1 | −0.0167 −0.0111 0.0000 | 0.63 | 3.073 | 11 |
| 37 | H 1 | 0.0167 −0.0111 −0.0000 | 0.65 | 3.112 | 11 |
| 38 | H 1 | 0.0033 0.0000 −0.0197 | 1.41 | 6.968 | 11 |
| 39 | H 3 | −0.0167 −0.0111 0.0000 | 1.73 | 8.749 | 11 |
| 40 | H 3 | 0.0033 0.0000 −0.0197 | 0.34 | 1.574 | 10 |
| 41 | H 5 | −0.0167 −0.0111 0.0000 | 1.84 | 9.162 | 11 |
| 42 | H 5 | 0.0033 0.0000 −0.0197 | 0.31 | 1.432 | 10 |
| 43 | H 7 | −0.0167 −0.0111 0.0000 | 0.65 | 3.383 | 9 |
| 44 | H 7 | 0.0167 −0.0111 −0.0000 | 0.62 | 3.370 | 9 |
| 45 | H 7 | 0.0033 0.0000 −0.0197 | 1.40 | 6.820 | 9 |
| 46 | H 13 | −0.0167 −0.0111 0.0000 | 0.67 | 3.404 | 11 |
| 47 | H 13 | 0.0167 −0.0111 −0.0000 | 0.63 | 3.329 | 9 |
| 48 | H 13 | 0.0033 0.0000 −0.0197 | 1.31 | 6.596 | 10 |
| 49 | H 25 | −0.0167 −0.0111 0.0000 | 0.95 | 4.474 | 10 |
| 50 | H 25 | 0.0167 −0.0111 −0.0000 | 0.88 | 4.662 | 11 |
| 51 | H 25 | 0.0033 0.0000 −0.0197 | 0.78 | 3.570 | 11 |
| 52 | H 29 | −0.0167 −0.0111 0.0000 | 0.96 | 5.004 | 11 |
| 53 | H 29 | 0.0167 −0.0111 −0.0000 | 0.98 | 4.869 | 11 |
| 54 | H 29 | 0.0033 0.0000 −0.0197 | 1.49 | 7.417 | 9 |
| 55 | H 35 | −0.0167 −0.0111 0.0000 | 1.61 | 8.054 | 9 |
| 56 | H 35 | 0.0033 0.0000 −0.0197 | 0.71 | 3.192 | 10 |
| 57 | H 41 | −0.0167 −0.0111 0.0000 | 1.64 | 8.184 | 9 |
| 58 | H 41 | 0.0033 0.0000 −0.0197 | 0.46 | 2.481 | 10 |
| 59 | Ho 57 | −0.0167 −0.0111 0.0000 | 1.83 | 9.815 | 11 |
| 60 | Ho 57 | 0.0033 0.0000 −0.0197 | 2.27 | 11.192 | 10 |
| 61 | Ho 61 | −0.0167 −0.0111 0.0000 | 1.77 | 9.654 | 11 |
| 62 | Ho 61 | 0.0033 0.0000 −0.0197 | 1.98 | 9.779 | 11 |
| 63 | Ho 65 | −0.0167 −0.0111 0.0000 | 1.96 | 10.044 | 10 |
| 64 | Ho 65 | 0.0033 0.0000 −0.0197 | 1.42 | 6.752 | 11 |
| 65 | Ho 69 | −0.0167 −0.0111 0.0000 | 2.05 | 10.672 | 11 |
| 66 | Ho 69 | 0.0033 0.0000 −0.0197 | 1.57 | 6.781 | 10 |
| 67 | Re 73 | −0.0167 −0.0111 0.0000 | 6.39 | 32.436 | 9 |
| 68 | Re 73 | 0.0033 0.0000 −0.0197 | 6.40 | 31.141 | 11 |
| 69 | Re 77 | −0.0167 −0.0111 0.0000 | 6.55 | 32.316 | 11 |
| 70 | Re 77 | 0.0033 0.0000 −0.0197 | 6.97 | 34.958 | 11 |

## The run that the report quotes

```
DAV:   5    -0.119386913243E+04    0.67526E-01   -0.14280E-01  4905   0.962E-01    0.406E+00
DAV:   6    -0.119387278517E+04   -0.36527E-02   -0.14094E-02  4845   0.340E-01    0.127E+00
DAV:   7    -0.119387263171E+04    0.15345E-03   -0.87659E-04  4830   0.109E-01    0.118E+00
DAV:   8    -0.119387262057E+04    0.11142E-04   -0.20505E-04  4575   0.370E-02    0.802E-02
DAV:   9    -0.119387261585E+04    0.47211E-05   -0.12819E-05  3915   0.130E-02    0.742E-02
DAV:  10    -0.119387260711E+04    0.87421E-05   -0.16902E-06  2505   0.728E-03    0.809E-02
DAV:  11    -0.119387260615E+04    0.96087E-06   -0.17513E-06  2250   0.678E-03
   1 F= -.11938726E+04 E0= -.11938726E+04  d E =-.287479E-28
```

```
  FREE ENERGIE OF THE ION-ELECTRON SYSTEM (eV)
  ---------------------------------------------------
  free  energy   TOTEN  =     -1193.87260615 eV

  energy  without entropy=    -1193.87260615  energy(sigma->0) =    -1193.87260615
 POSITION                                       TOTAL-FORCE (eV/Angst)
 -----------------------------------------------------------------------------------
      1.79472      2.42367      0.04324        -0.000358     -0.000221     -0.002171
      1.79472      7.22382      0.04324        -0.000146      0.001382      0.000540
      3.65440      3.60012      1.20579        -0.001849      0.000984      0.000599
     -3.56359      3.60012      1.20691        -0.001849     -0.000984      0.000599
     -0.04337      3.60012      1.22995         0.002184      0.000961      0.001273
     -0.04337      8.40027      1.22995         0.002184     -0.000961      0.001273
     -3.65359      7.13779      8.48307         0.001141     -0.002759      0.002292
     -3.65359      2.33763      8.48307         0.001570     -0.001230      0.001215
     -1.77275      6.00020      9.62723        -0.001171     -0.000000     -0.000989
     -1.77275      1.20004      9.62723        -0.000779     -0.000000     -0.000710
     -3.61085      7.17665     10.81394         0.001327     -0.001052     -0.001883
     -3.61085      2.37649     10.81394        -0.001058     -0.001581     -0.002006
     -1.81354      7.16634      2.46935         0.001543     -0.000795      0.000141
     -1.81354      2.36619      2.46935        -0.001154     -0.001290      0.000735
     -5.47053      6.00020      9.65139         0.000846      0.000000     -0.001861
      1.74747      6.00020      9.65027         0.001681      0.000000     -0.000788
      1.79472      4.77657      0.04324        -0.000146     -0.001382      0.000540
     -5.42328      4.77657      0.04436        -0.000358      0.000221     -0.002171
      1.83746      4.73771      2.37411        -0.000727     -0.003714     -0.003314
     -5.38054      4.73771      2.37523         0.004442     -0.087777     -0.107623
      1.83746      2.46252      2.37411         0.004442      0.087777     -0.107623
      1.83746      7.26268      2.37411        -0.000727      0.003714     -0.003314
     -3.65359      4.86260      8.48307         0.001141      0.002759      0.002292
      3.56441      4.86260      8.48195         0.001570      0.001230      0.001215
     -7.23080      4.82326      6.11402         0.011919      0.003987     -0.004720
     -0.01280      4.82326      6.11290         0.001936     -0.001567      0.003831
     -3.61085      4.82374     10.81394         0.001327      0.001052     -0.001883
      3.60715      4.82374     10.81282        -0.001058      0.001581     -0.002006
      1.82216      4.74491      4.78629        -0.001378      0.000109      0.000621
     -5.39584      4.74491      4.78742         0.002538      0.068791     -0.096983
     -3.63829      4.85541      6.07089        -0.000089      0.006569     -0.005817
      3.57971      4.85541      6.06976         0.001840      0.000964     -0.000217
     -0.00259      4.76627      8.38783        -0.000194     -0.001442     -0.000608
     -7.22059      4.76627      8.38896        -0.000160     -0.003444     -0.000980
      0.06094      1.20004      3.62186         0.039052     -0.000000     -0.030423
      0.06094      6.00020      3.62186        -0.000466      0.000000      0.003807
      1.82216      2.45533      4.78629         0.002538     -0.068791     -0.096983
      1.82216      7.25548      4.78629        -0.001378     -0.000109      0.000621
     -3.63829      7.14498      6.07089        -0.000089     -0.006569     -0.005817
     -3.63829      2.34483      6.07089         0.001840     -0.000964     -0.000217
      1.80961      3.60012      7.21185         0.000224     -0.000007     -0.001936
     -5.40839      3.60012      7.21297         0.000224      0.000007     -0.001936
     -3.62574      6.00020      3.64533         0.014542      0.000000     -0.028773
      3.59226      6.00020      3.64421         0.000138     -0.000000      0.002216
      5.41467      4.77705      4.74316        -0.001023      0.002181     -0.002218
     -1.80333      4.77705      4.74428        -0.002803      0.001871     -0.003124
     -0.00259      2.43397      8.38783        -0.000160      0.003444     -0.000980
     -0.00259      7.23412      8.38783        -0.000194      0.001442     -0.000608
     -1.87707      8.40027      7.23532         0.000593      0.000166     -0.004144
     -1.87707      3.60012      7.23532         0.000593     -0.000166     -0.004144
     -1.81354      4.83405      2.46935         0.001543      0.000795      0.000141
      5.40446      4.83405      2.46822        -0.001154      0.001290      0.000735
     -1.80333      7.22334      4.74428        -0.002803     -0.001871     -0.003124
     -1.80333      2.42319      4.74428        -0.001023     -0.002181     -0.002218
     -0.01280      2.37697      6.11290         0.011919     -0.003987     -0.004720
     -0.01280      7.17713      6.11290         0.001936      0.001567      0.003831
      1.80070      3.60012      9.53898        -0.008706     -0.002305      0.010174
     -5.41730      3.60012      9.54010        -0.008706      0.002305      0.010174
     -3.61683      6.00019      1.31820         0.040352      0.000000     -0.055578
      3.60117      6.00020      1.31708         0.014977     -0.000000     -0.002152
      0.01780      1.20004      1.33809        -0.032288     -0.000000     -0.047149
      0.01780      6.00020      1.33809        -0.016779     -0.000000     -0.001762
     -1.83392      8.40027      9.51909         0.010586      0.002057      0.009424
     -1.83392      3.60012      9.51909         0.010586     -0.002057      0.009424
      3.68522      3.60012      4.14032        -0.001995      0.003979     -0.017145
     -3.53278      3.60012      4.14145        -0.001995     -0.003979     -0.017145
     -5.50135      6.00019      6.71686         0.005340      0.000000      0.002055
      1.71665      6.00020      6.71573         0.001311      0.000000     -0.001123
     -1.75647      6.00020      6.58116         0.003409      0.000000      0.017245
     -1.75647      1.20004      6.58116        -0.012451     -0.000000      0.017440
     -0.05966      3.60012      4.27602         0.006399      0.005040     -0.027748
     -0.05966      8.40027      4.27602         0.006399     -0.005040     -0.027748
     -0.01233      1.20004      9.63890        -0.002137     -0.000000     -0.038051
     -0.01233      6.00020      9.63890        -0.004899      0.000000     -0.003499
     -1.80380      8.40027      1.21828         0.009094      0.003385     -0.004103
     -1.80380      3.60012      1.21828         0.009094     -0.003385     -0.004103
     -5.38759      6.00020      3.55773        -0.100864     -0.000000      0.694823
      1.82711      6.00020      3.57634         0.001933     -0.000000      0.019669
      3.57476      3.60012      7.27972        -0.011569     -0.004344     -0.016305
     -3.64324      3.60012      7.28084        -0.011569      0.004344     -0.016305
 -----------------------------------------------------------------------------------
    total drift:                                0.000330      0.000000      0.000343
```

## Frequencies at the wave vectors that the supercell holds, in THz

(0.500, 0.500, 0.000): 1.98 1.98 2.16 2.16 2.39 2.39 2.61 2.61 2.94 2.94 3.19 3.19 3.22 3.22 3.36 3.36 3.45 3.45 3.63 3.63 3.98 3.98 4.16 4.16 4.29 4.29 4.34 4.34 4.46 4.46 4.63 4.63 5.16 5.16 5.21 5.21 9.31 9.31 13.97 13.97 15.73 15.73 15.85 15.85 17.66 17.66 17.98 17.98 19.16 19.16 19.60 19.60 19.95 19.95 20.62 20.62 21.10 21.10 22.09 22.09 22.33 22.33 22.47 22.47 23.04 23.04 23.33 23.33 23.79 23.79 24.25 24.25 25.22 25.22 25.36 25.36 26.91 26.91 27.80 27.80 28.25 28.25 28.32 28.32 28.56 28.56 30.65 30.65 32.52 32.52 34.46 34.46 35.67 35.67 37.39 37.39 49.11 49.11 50.27 50.27 50.35 50.35 51.45 51.45 51.82 51.82 52.95 52.95 54.93 54.93 55.90 55.90 56.28 56.28 56.62 56.62 57.70 57.70 58.32 58.32

Further known sources of error: the phonons' missing dipole–dipole term.
